# A search for the voltage window for S2: CaAlSClO

Its self-consistent runs, the preliminary ones and those for corrections included. Energies and band edges depend on the cutoff and k-points, and different programs and functionals share no zero
| Program | Functional | Cutoff (eV) | Cell | Å³/atom | k-points | Energy (eV) | Pressure (GPa) | Largest force (eV/Å) |
| --- | --- | --- | --- | --- | --- | --- | --- | --- |
| VASP | r2scan+rvv10 (spin) | 500 | Al4O6 | 8.514 | 13 | −95.09788 |  | 0.0292 |
| VASP | r2scan+rvv10 | 600 | Al4O6 | 8.441 | 10 | −95.10422 | 0.030 | 0.0027 |
| VASP | r2scan+rvv10 | 600 | Al4O6 | 8.441 | 32 | −95.10554 | 0.064 | 0.0028 |
| VASP | r2scan+rvv10 (spin) | 500 | Ca4Cl8 | 27.810 | 8 | −126.04360 |  | 0.0229 |
| VASP | r2scan+rvv10 | 600 | Ca4Cl8 | 27.162 | 6 | −126.08875 | 0.043 | 0.0063 |
| VASP | r2scan+rvv10 | 600 | Ca4Cl8 | 27.162 | 20 | −126.09354 | 0.088 | 0.0058 |
| VASP | r2scan+rvv10 (spin) | 500 | Ca1S1 | 23.207 | 10 | −24.48434 |  | 0.0000 |
| VASP | r2scan+rvv10 | 600 | Ca1S1 | 22.828 | 8 | −24.48378 | −0.006 | 0.0000 |
| VASP | r2scan+rvv10 | 600 | Ca1S1 | 22.828 | 22 | −24.49353 | −0.056 | 0.0000 |
| VASP | r2scan+rvv10 (spin) | 500 | Ca8Al16S32 | 21.961 | 3 | −543.00367 |  | 0.0727 |
| VASP | r2scan+rvv10 | 600 | Ca8Al16S32 | 21.521 | 3 | −543.12737 | 0.009 | 0.0103 |
| VASP | r2scan+rvv10 | 600 | Ca8Al16S32 | 21.521 | 8 | −543.14077 | 0.068 | 0.0101 |
| VASP | r2scan+rvv10 (spin) | 500 | Cl16Ca8 | 25.134 | 5 | −252.26196 |  | 0.0472 |
| VASP | r2scan+rvv10 | 600 | Cl16Ca8 | 24.484 | 5 | −252.37546 | 0.020 | 0.0044 |
| VASP | r2scan+rvv10 | 600 | Cl16Ca8 | 24.484 | 16 | −252.37615 | 0.073 | 0.0047 |
| VASP | r2scan+rvv10 (spin) | 500 | Ca2Cl4 | 28.445 | 10 | −62.99576 |  | 0.0091 |
| VASP | r2scan+rvv10 | 600 | Ca2Cl4 | 27.323 | 10 | −63.03186 | 0.008 | 0.0036 |
| VASP | r2scan+rvv10 | 600 | Ca2Cl4 | 27.323 | 35 | −63.03462 | 0.057 | 0.0029 |
| VASP | r2scan+rvv10 (spin) | 500 | Li4Al4S8 | 20.094 | 8 | −129.11939 |  | 0.0347 |
| VASP | r2scan+rvv10 | 600 | Li4Al4S8 | 19.639 | 6 | −129.11612 | 0.011 | 0.0176 |
| VASP | r2scan+rvv10 | 600 | Li4Al4S8 | 19.639 | 20 | −129.16905 | −0.072 | 0.0237 |
